# The study of a defect in HSE06 for F2-1: ZrTa2In3F23

Its self-consistent runs, the preliminary ones and those for corrections included. Energies and band edges depend on the cutoff and k-points, and different programs and functionals share no zero. A gap that is reported also takes in k-points off these meshes
| Program | Functional | Cutoff (eV) | Cell | Å³/atom | k-points | Energy (eV) | Band edges on its mesh (eV) | Pressure (GPa) | Largest force (eV/Å) |
| --- | --- | --- | --- | --- | --- | --- | --- | --- | --- |
| Our DFT code | r2scan+rvv10 | 500 | In6Zr2Ta4F46 | 13.763 | 10 | −119101.77381 | 1.6329 7.1831 | −0.248 | 0.2392 |
| Our DFT code | r2scan+rvv10 | 500 | In6Zr2Ta4F46 | 13.757 | 10 | −119101.77825 | 1.6472 7.2023 | −0.000 | 0.0006 |
| Our DFT code | r2scan+rvv10 | 500 | In6Zr2Ta4F46 | 13.757 | 30 | −119101.77824 | 1.6455 7.2023 | −0.000 | 0.0006 |
| Our DFT code | r2scan (the frozen core as stored) | 500 | In6Zr2Ta4F46 | 13.757 | 10 | −119143.57310 | 1.6541 7.2437 | 0.985 | 0.0468 |
| Our DFT code | r2scan (the frozen core as stored) | 500 | In6Zr2Ta4F46 | 13.757 | 30 | −119143.57309 | 1.6524 7.2437 | 0.986 | 0.0468 |
| Our DFT code | r2scan (the frozen core as stored) | 500 | In6Zr2Ta4F46 | 13.757 | 30 | −119143.57309 | 1.6524 7.2437 |  |  |
| Our DFT code | hse06 (the frozen core as stored) | 500 | In6Zr2Ta4F46 | 13.757 | 4 | −118936.71609 | 0.5621 7.6153 |  |  |
| Our DFT code | r2scan (the frozen core as stored) | 500 | In6Zr2Ta4F46 | 13.757 | 16 | −119143.57306 | 1.6541 7.2437 | 0.986 | 0.0468 |
| VASP | r2scan | 420 | In6Zr2Ta4F46 | 13.757 | 16 | −706.77360 |  | −3.979 | 0.3103 |
| VASP | r2scan+rvv10 | 420 | In6Zr2Ta4F46 | 13.757 | 16 | −691.17065 |  | −4.938 | 0.3478 |
| Our DFT code | r2scan | 500 | In6Zr2Ta4F46 | 13.757 | 10 | −119143.62617 | 1.6554 7.2475 | 1.019 | 0.0262 |
| Our DFT code | r2scan | 500 | In6Zr2Ta4F46 | 13.757 | 30 | −119143.62615 | 1.6537 7.2475 | 1.020 | 0.0262 |
| Our DFT code | r2scan | 500 | In6Zr2Ta4F46 | 13.757 | 10 | −119143.62617 | 1.6554 7.2475 |  |  |

Its other runs
| Program | Run | Functional | Cutoff or basis | Atoms | k-mesh | Charge | Energy (eV) | Levels round the gap (eV) |
| --- | --- | --- | --- | --- | --- | --- | --- | --- |
| VASP | supercell | pbesol | 300 eV | 116 | one point |  | −696.21928 | −1.484 −1.452 3.127 3.595 |
| VASP | supercell | pbesol | 300 eV | 117 | one point | -1 | −698.73713 | −1.207 −1.136 3.211 3.570 |
| VASP | supercell | pbesol | 300 eV | 117 | one point | -1 | −698.42896 | −1.155 −1.085 3.317 3.680 |
| VASP | supercell | pbesol | 300 eV | 117 | one point | +1 | −695.80054 | −1.641 −1.626 −1.613 3.179 |
| VASP | supercell | pbesol | 300 eV | 117 | one point | +1 | −696.17770 | −1.435 −1.364 0.336 3.211 |
| VASP | supercell | pbesol | 300 eV | 117 | one point | +1 | −695.44596 | −1.344 −1.322 −0.138 3.296 |
| VASP | supercell | pbesol | 300 eV | 117 | one point | +1 | −695.52078 | −1.385 −1.365 −0.165 3.259 |
| VASP | supercell | pbesol | 300 eV | 117 | one point | +1 | −695.97425 | −1.352 −1.319 −0.361 3.171 |
| VASP | supercell | pbesol | 300 eV | 117 | one point | +1 | −696.03860 | −1.668 −1.644 3.140 3.661; −1.552 −1.542 −1.532 −1.125 |
| VASP | supercell | pbesol | 300 eV | 117 | one point |  | −697.52515 | −1.453 −1.409 3.174 3.637; −1.450 −1.408 −1.077 3.180 |
| VASP | supercell | pbesol | 300 eV | 117 | one point |  | −696.90045 | −1.416 −1.370 3.159 3.643; −0.965 −0.826 0.393 3.160 |
| VASP | supercell | r2scan+rvv10 | 420 eV | 116 | one point |  | −1382.48621 | −1.829 −1.790 3.868 4.002 |
| VASP | supercell | r2scan+rvv10 | 420 eV | 117 | one point | -1 | −1386.09340 | −1.553 −1.466 3.870 3.937 |
| VASP | supercell | r2scan+rvv10 | 420 eV | 117 | one point | +1 | −1383.34545 | −1.725 −1.603 1.094 3.983 |
| VASP | supercell | r2scan+rvv10 | 420 eV | 117 | one point |  | −1384.84731 | −1.767 −1.751 3.908 4.057; −1.767 −1.749 −0.638 3.919 |
| VASP | supercell | pbesol | 300 eV | 116 | one point |  | −696.21015 | −1.484 −1.452 3.123 3.590 |
| VASP | supercell | hse06 | 420 eV | 117 | one point | +1 | −846.59839 | −2.739 −2.618 1.899 4.394 |
| VASP | supercell | hse06 | 420 eV | 116 | one point |  | −845.67918 | −2.884 −2.881 4.271 4.422 |
| VASP | supercell | hse06 | 420 eV | 117 | one point |  | −847.85548 | −2.837 −2.802 4.302 4.452; −2.837 −2.801 0.013 4.306 |
| VASP | supercell | hse06 | 420 eV | 117 | one point | -1 | −849.24722 | −2.642 −2.524 4.275 4.352 |
